# Ordering by a cluster expansion and Monte Carlo: K16CaPb11Br32O4

DFT here is VASP in r²SCAN+rVV10.

## The cells

The lattice of K16CaPb11Br32O4 (F1), in its primitive cell (Å, degrees and fractional coordinates), with the shared sites' fillings K 0.571, Ca 0.0357, Pb 0.393
P1; a 8.643, b 11.729, c 12.035, α 115.2, β 99.5, γ 102.0
O 0.947 0.525 0.587
O 0.117 0.408 0.394
K/Ca/Pb 0.362 0.453 0.328
K/Ca/Pb 0.958 0.549 0.396
K/Ca/Pb 0.949 0.716 0.760
K/Ca/Pb 0.192 0.452 0.613
K/Ca/Pb 0.644 0.327 0.973
K/Ca/Pb 0.221 0.635 0.098
K/Ca/Pb 0.717 0.352 0.564
K/Ca/Pb 0.469 0.873 0.742
K/Ca/Pb 0.313 0.018 0.119
K/Ca/Pb 0.701 0.869 0.431
K/Ca/Pb 0.666 0.712 0.997
K/Ca/Pb 0.030 0.168 0.815
K/Ca/Pb 0.951 0.180 0.262
K/Ca/Pb 0.246 0.023 0.508
Br 0.310 0.740 0.891
Br 0.620 0.101 0.684
Br 0.574 0.931 0.225
Br 0.040 0.366 0.089
Br 0.356 0.372 0.826
Br 0.950 0.159 0.523
Br 0.023 0.852 0.195
Br 0.333 0.093 0.911
Br 0.855 0.509 0.873
Br 0.571 0.610 0.628
Br 0.329 0.744 0.413
Br 0.652 0.290 0.248
Br 0.614 0.594 0.184
Br 0.332 0.201 0.393
Br 0.006 0.864 0.601
Br 0.823 0.972 0.947

The last line of VASP's OSZICAR on the fine mesh, in eV for each ordering's own primitive cell
F1-1, 64 atoms: 1 F= -.12969829E+04 E0= -.12969829E+04  d E =-.530999E-24
F1-40, 64 atoms: 1 F= -.12967929E+04 E0= -.12967929E+04  d E =-.477613E-34
F1-201, 64 atoms: 1 F= -.12964925E+04 E0= -.12964925E+04  d E =-.516675E-24
F1-711, 64 atoms: 1 F= -.12961955E+04 E0= -.12961955E+04  d E =-.624413E-21
O5, 64 atoms: 1 F= -.12950923E+04 E0= -.12950923E+04  d E =-.103936E-93
O6, 64 atoms: 1 F= -.12950235E+04 E0= -.12950235E+04  d E =-.810877E-77
O7, 64 atoms: 1 F= -.12948394E+04 E0= -.12948394E+04  d E =-.521781E-33
O8, 64 atoms: 1 F= -.12945099E+04 E0= -.12945099E+04  d E =-.182239E-25
O9, 64 atoms: 1 F= -.12944514E+04 E0= -.12944514E+04  d E =-.598921E-40
O10, 64 atoms: 1 F= -.12940874E+04 E0= -.12940874E+04  d E =-.187835E-29
O11, 64 atoms: 1 F= -.12940052E+04 E0= -.12940052E+04  d E =-.139514E-47
O12, 64 atoms: 1 F= -.12933011E+04 E0= -.12933011E+04  d E =-.549020E-52
O13, 64 atoms: 1 F= -.12931587E+04 E0= -.12931587E+04  d E =-.741989E-93
O14, 64 atoms: 1 F= -.12930530E+04 E0= -.12930530E+04  d E =-.208975-127
F1-SQS, 64 atoms: 1 F= -.12917073E+04 E0= -.12917073E+04  d E =-.182288E-32

Orderings in DFT, in meV per atom from the lowest. Those without an earlier name are named O with their rank
| Ordering | Atoms | Space group | Volume (Å³/atom) | Gap in r²SCAN+rVV10 (eV) | DFT | Predicted with it left out |
| --- | --- | --- | --- | --- | --- | --- |
| F1-1 | 64 | P1 | 32.11 | 3.689 | 0.00 | 9.62 |
| F1-40 | 64 | P1 | 31.65 | 3.496 | 2.97 | −2.40 |
| F1-201 | 64 | P1 | 32.13 | 3.247 | 7.66 | 22.53 |
| F1-711 | 64 | P1 | 32.47 | 3.337 | 12.30 | 2.49 |
| O5 | 64 | P1 | 32.34 | 2.696 | 29.54 | 30.63 |
| O6 | 64 | P1 | 32.20 | 2.936 | 30.62 | 28.97 |
| O7 | 64 | P1 | 32.20 | 3.229 | 33.49 | 35.17 |
| O8 | 64 | P1 | 32.44 | 3.004 | 38.64 | 35.32 |
| O9 | 64 | P1 | 32.10 | 3.206 | 39.55 | 35.66 |
| O10 | 64 | P1 | 31.98 | 2.608 | 45.24 | 41.02 |
| O11 | 64 | P1 | 32.36 | 3.139 | 46.53 | 46.37 |
| O12 | 64 | P1 | 32.30 | 2.716 | 57.53 | 55.22 |
| O13 | 64 | P1 | 32.68 | 2.948 | 59.75 | 56.50 |
| O14 | 64 | P1 | 32.36 | 1.694 | 61.40 | 55.56 |
| F1-SQS | 64 | P1 | 32.51 | 1.305 | 82.43 | 87.78 |

## The lowest new orderings as DFT relaxed them

O5: a 11.696, b 11.858, c 17.558, α 98.4, β 101.1, γ 116.2
O 0.503 0.576 0.473
O 0.401 0.387 0.058
Pb 0.445 0.326 0.176
Pb 0.550 0.421 0.483
K 0.715 0.787 0.469
Pb 0.452 0.609 0.088
K 0.304 0.969 0.303
K 0.620 0.085 0.113
K 0.321 0.557 0.353
Pb 0.861 0.730 0.227
Pb 0.023 0.131 0.184
K 0.853 0.455 0.354
K 0.688 0.004 0.332
Pb 0.152 0.806 0.995
K 0.125 0.244 0.462
K 0.994 0.474 0.112
Br 0.736 0.891 0.165
Br 0.074 0.671 0.292
Br 0.925 0.248 0.283
Br 0.349 0.094 0.031
Br 0.355 0.829 0.144
Br 0.152 0.536 0.478
Br 0.874 0.142 0.028
Br 0.055 0.882 0.133
Br 0.464 0.867 0.423
Br 0.606 0.607 0.280
Br 0.716 0.413 0.148
Br 0.270 0.232 0.323
Br 0.574 0.195 0.288
Br 0.211 0.391 0.168
Br 0.871 0.578 0.969
Br 0.963 0.920 0.376
O 0.540 0.596 0.992
O 0.552 0.493 0.610
Pb 0.492 0.374 0.691
Pb 0.545 0.415 0.979
K 0.754 0.800 0.984
Pb 0.466 0.629 0.587
K 0.310 0.985 0.829
K 0.608 0.074 0.593
K 0.351 0.571 0.854
K 0.844 0.696 0.709
K 0.034 0.118 0.668
Ca 0.899 0.408 0.849
Pb 0.662 0.965 0.820
K 0.182 0.827 0.507
Pb 0.177 0.240 0.980
K 0.015 0.488 0.617
Br 0.733 0.887 0.652
Br 0.096 0.643 0.815
Br 0.941 0.193 0.816
Br 0.353 0.149 0.544
Br 0.427 0.886 0.696
Br 0.161 0.493 0.977
Br 0.859 0.161 0.517
Br 0.100 0.894 0.664
Br 0.495 0.880 0.933
Br 0.613 0.666 0.797
Br 0.760 0.378 0.689
Br 0.290 0.262 0.844
Br 0.643 0.210 0.859
Br 0.243 0.402 0.660
Br 0.840 0.600 0.514
Br 0.008 0.918 0.900
Energy 29.54 meV per atom.

O6: a 12.740, b 13.019, c 13.408, α 97.3, β 104.6, γ 102.6
O 0.916 0.428 0.508
O 0.647 0.081 0.057
Pb 0.782 0.229 0.121
K 0.003 0.564 0.379
Pb 0.749 0.445 0.507
Pb 0.562 0.007 0.171
K 0.665 0.996 0.648
K 0.761 0.391 0.842
Pb 0.917 0.258 0.464
K 0.438 0.313 0.173
K 0.075 0.090 0.200
Pb 0.682 0.560 0.107
K 0.487 0.197 0.473
K 0.513 0.677 0.330
K 0.267 0.434 0.511
K 0.839 0.862 0.381
Br 0.347 0.084 0.227
Br 0.930 0.040 0.609
Br 0.713 0.644 0.925
Br 0.806 0.161 0.899
Br 0.522 0.940 0.399
Br 0.136 0.297 0.650
Br 0.506 0.348 0.686
Br 0.693 0.771 0.555
Br 0.754 0.247 0.609
Br 0.678 0.266 0.304
Br 0.594 0.326 0.006
Br 0.047 0.333 0.313
Br 0.900 0.506 0.115
Br 0.844 0.060 0.255
Br 0.268 0.139 0.858
Br 0.461 0.440 0.400
O 0.436 0.935 0.007
O 0.146 0.583 0.557
Ca 0.264 0.731 0.612
Pb 0.508 0.043 0.908
K 0.234 0.964 1.000
Pb 0.065 0.514 0.660
K 0.172 0.498 0.154
Pb 0.273 0.893 0.340
Pb 0.404 0.758 0.962
K 0.943 0.824 0.695
K 0.590 0.600 0.674
Pb 0.177 0.057 0.619
K 0.991 0.691 0.982
Pb 0.031 0.200 0.859
K 0.771 0.915 0.018
K 0.372 0.387 0.849
Br 0.853 0.586 0.722
Br 0.421 0.525 0.083
Br 0.214 0.124 0.435
Br 0.281 0.676 0.393
Br 0.045 0.428 0.900
Br 0.626 0.792 0.156
Br 0.018 0.838 0.212
Br 0.165 0.254 0.072
Br 0.268 0.760 0.125
Br 0.191 0.779 0.805
Br 0.075 0.825 0.514
Br 0.562 0.854 0.815
Br 0.377 0.965 0.609
Br 0.370 0.592 0.745
Br 0.754 0.596 0.343
Br 0.980 0.955 0.925
Energy 30.62 meV per atom.

## Every temperature

Canonical Monte Carlo (mchammer), cooling 16 boxes of 6×4×4 cells with 1344 shared sites, for about 184 kept sweeps at each temperature. Energies are from the lowest ordering in DFT, and ± is the standard error over the boxes. Vibrations are left out. The random limit, as the mean of 60 random fillings of one box, has 77.14 meV per atom (its height over that ordering's fitted energy varies by ± 7.87 over refits), and an entropy of 0.3526 k per atom, from which the rest is integrated. Its error grows on cooling, and can take it below zero
| T (K) | Energy (meV/atom) | Heat capacity (k per shared site) | Entropy (k/atom) | Free energy (meV/atom) |
| --- | --- | --- | --- | --- |
| 40000 | 66.14 ± 0.07 | 0.006 ± 0.000 | 0.3510 | −1143.59 |
| 16000 | 53.33 ± 0.08 | 0.028 ± 0.001 | 0.3445 | −421.60 |
| 9000 | 41.83 ± 0.05 | 0.065 ± 0.002 | 0.3329 | −216.33 |
| 6000 | 33.11 ± 0.05 | 0.095 ± 0.004 | 0.3188 | −131.73 |
| 4000 | 24.01 ± 0.04 | 0.144 ± 0.005 | 0.2968 | −78.30 |
| 3000 | 17.51 ± 0.03 | 0.190 ± 0.008 | 0.2748 | −53.53 |
| 2400 | 12.75 ± 0.06 | 0.243 ± 0.006 | 0.2541 | −39.80 |
| 2000 | 8.94 ± 0.03 | 0.254 ± 0.007 | 0.2338 | −31.36 |
| 1880 | 7.80 ± 0.02 | 0.246 ± 0.005 | 0.2270 | −28.98 |
| 1808 | 7.10 ± 0.02 | 0.263 ± 0.007 | 0.2226 | −27.58 |
| 1736 | 6.38 ± 0.03 | 0.264 ± 0.006 | 0.2179 | −26.21 |
| 1700 | 6.02 ± 0.02 | 0.250 ± 0.005 | 0.2154 | −25.54 |
| 1663 | 5.68 ± 0.02 | 0.258 ± 0.006 | 0.2131 | −24.86 |
| 1591 | 4.95 ± 0.01 | 0.263 ± 0.003 | 0.2079 | −23.55 |
| 1519 | 4.28 ± 0.02 | 0.261 ± 0.006 | 0.2029 | −22.28 |
| 1450 | 3.62 ± 0.01 | 0.253 ± 0.005 | 0.1978 | −21.09 |
| 1374 | 2.86 ± 0.02 | 0.256 ± 0.006 | 0.1915 | −19.81 |
| 1302 | 2.18 ± 0.02 | 0.258 ± 0.007 | 0.1856 | −18.64 |
| 1229 | 1.45 ± 0.02 | 0.256 ± 0.007 | 0.1789 | −17.49 |
| 1200 | 1.18 ± 0.01 | 0.250 ± 0.006 | 0.1763 | −17.05 |
| 1157 | 0.77 ± 0.02 | 0.260 ± 0.006 | 0.1723 | −16.40 |
| 1050 | −0.25 ± 0.01 | 0.252 ± 0.004 | 0.1615 | −14.86 |
| 900 | −1.69 ± 0.03 | 0.242 ± 0.016 | 0.1443 | −12.88 |
| 780 | −2.77 ± 0.02 | 0.229 ± 0.016 | 0.1292 | −11.46 |
| 680 | −3.63 ± 0.02 | 0.217 ± 0.017 | 0.1155 | −10.40 |
| 600 | −4.24 ± 0.01 | 0.184 ± 0.012 | 0.1043 | −9.64 |
| 520 | −4.80 ± 0.01 | 0.150 ± 0.010 | 0.0927 | −8.96 |
| 450 | −5.19 ± 0.01 | 0.124 ± 0.010 | 0.0834 | −8.42 |
| 390 | −5.46 ± 0.01 | 0.094 ± 0.005 | 0.0760 | −8.01 |
| 340 | −5.63 ± 0.01 | 0.066 ± 0.005 | 0.0705 | −7.69 |
| 300 | −5.74 ± 0.01 | 0.055 ± 0.004 | 0.0666 | −7.46 |
| 260 | −5.81 ± 0.00 | 0.049 ± 0.005 | 0.0635 | −7.23 |
| 225 | −5.86 ± 0.00 | 0.039 ± 0.003 | 0.0610 | −7.04 |
| 195 | −5.91 ± 0.00 | 0.037 ± 0.004 | 0.0584 | −6.89 |
| 170 | −5.93 ± 0.00 | 0.025 ± 0.002 | 0.0568 | −6.77 |
| 145 | −5.97 ± 0.00 | 0.028 ± 0.002 | 0.0544 | −6.65 |
| 125 | −5.99 ± 0.00 | 0.023 ± 0.001 | 0.0522 | −6.55 |
| 105 | −6.01 ± 0.00 | 0.022 ± 0.002 | 0.0503 | −6.47 |
| 90 | −6.02 ± 0.00 | 0.019 ± 0.002 | 0.0486 | −6.40 |
| 75 | −6.04 ± 0.00 | 0.017 ± 0.001 | 0.0468 | −6.34 |
| 62 | −6.05 ± 0.00 | 0.014 ± 0.001 | 0.0452 | −6.29 |
| 50 | −6.05 ± 0.00 | 0.015 ± 0.001 | 0.0439 | −6.24 |
| 40 | −6.06 ± 0.00 | 0.015 ± 0.001 | 0.0423 | −6.20 |

Order of K/Ca/Pb in those boxes. α is the Warren–Cowley parameter of a shell, with its number of neighbours: negative where unlike neighbours are commoner than by chance. The strongest wave's share of the occupations' variance, and the correlation beyond a quarter of the box along each axis (a root mean square), are near 0 without long-range order. Both leave out the order that comes from each element's preference for kinds of site, which the next table has, so they are also 0 in a crystal that is fully ordered in that way
| T (K) | α at 3.74 Å (0.286) | α at 4.69 Å (10.4) | α at 5.56 Å (0.857) | α at 5.78 Å (0.143) | α at 5.95 Å (0.143) | Strongest wave | Far along a | Far along b | Far along c |
| --- | --- | --- | --- | --- | --- | --- | --- | --- | --- |
| 40000 | −0.067 | −0.004 | 0.019 | −0.021 | −0.007 | 0.033 | 0.03 | 0.03 | 0.03 |
| 16000 | −0.126 | −0.007 | 0.045 | −0.035 | −0.014 | 0.033 | 0.03 | 0.03 | 0.03 |
| 9000 | −0.132 | −0.010 | 0.068 | −0.046 | −0.032 | 0.032 | 0.03 | 0.03 | 0.03 |
| 6000 | −0.127 | −0.014 | 0.093 | −0.041 | −0.065 | 0.030 | 0.02 | 0.03 | 0.02 |
| 4000 | −0.095 | −0.019 | 0.111 | −0.021 | −0.117 | 0.028 | 0.02 | 0.02 | 0.02 |
| 3000 | −0.074 | −0.024 | 0.133 | −0.026 | −0.180 | 0.027 | 0.02 | 0.02 | 0.02 |
| 2400 | −0.064 | −0.030 | 0.138 | −0.029 | −0.246 | 0.025 | 0.02 | 0.02 | 0.02 |
| 2000 | −0.058 | −0.037 | 0.148 | −0.062 | −0.316 | 0.023 | 0.02 | 0.02 | 0.02 |
| 1880 | −0.058 | −0.040 | 0.148 | −0.070 | −0.342 | 0.023 | 0.02 | 0.02 | 0.02 |
| 1808 | −0.058 | −0.041 | 0.147 | −0.075 | −0.364 | 0.022 | 0.02 | 0.02 | 0.02 |
| 1736 | −0.059 | −0.043 | 0.148 | −0.083 | −0.380 | 0.022 | 0.02 | 0.02 | 0.02 |
| 1700 | −0.057 | −0.044 | 0.147 | −0.087 | −0.390 | 0.022 | 0.02 | 0.02 | 0.02 |
| 1663 | −0.057 | −0.045 | 0.147 | −0.092 | −0.398 | 0.022 | 0.02 | 0.02 | 0.02 |
| 1591 | −0.057 | −0.047 | 0.147 | −0.103 | −0.422 | 0.021 | 0.02 | 0.02 | 0.02 |
| 1519 | −0.058 | −0.049 | 0.144 | −0.109 | −0.441 | 0.021 | 0.02 | 0.02 | 0.02 |
| 1450 | −0.057 | −0.051 | 0.143 | −0.116 | −0.463 | 0.020 | 0.02 | 0.02 | 0.02 |
| 1374 | −0.058 | −0.054 | 0.141 | −0.127 | −0.492 | 0.020 | 0.02 | 0.02 | 0.02 |
| 1302 | −0.059 | −0.056 | 0.138 | −0.129 | −0.519 | 0.019 | 0.02 | 0.02 | 0.02 |
| 1229 | −0.058 | −0.059 | 0.134 | −0.138 | −0.551 | 0.019 | 0.02 | 0.02 | 0.02 |
| 1200 | −0.059 | −0.060 | 0.132 | −0.135 | −0.568 | 0.018 | 0.02 | 0.02 | 0.02 |
| 1157 | −0.057 | −0.061 | 0.130 | −0.140 | −0.583 | 0.018 | 0.02 | 0.02 | 0.02 |
| 1050 | −0.059 | −0.065 | 0.122 | −0.133 | −0.633 | 0.017 | 0.02 | 0.02 | 0.02 |
| 900 | −0.056 | −0.069 | 0.108 | −0.114 | −0.707 | 0.016 | 0.01 | 0.01 | 0.01 |
| 780 | −0.055 | −0.072 | 0.093 | −0.084 | −0.769 | 0.016 | 0.01 | 0.01 | 0.01 |
| 680 | −0.055 | −0.074 | 0.077 | −0.028 | −0.819 | 0.015 | 0.01 | 0.01 | 0.01 |
| 600 | −0.048 | −0.076 | 0.066 | −0.005 | −0.851 | 0.015 | 0.01 | 0.01 | 0.01 |
| 520 | −0.042 | −0.077 | 0.057 | 0.043 | −0.881 | 0.014 | 0.01 | 0.01 | 0.01 |
| 450 | −0.037 | −0.078 | 0.046 | 0.087 | −0.896 | 0.014 | 0.01 | 0.01 | 0.02 |
| 390 | −0.029 | −0.078 | 0.041 | 0.120 | −0.912 | 0.014 | 0.01 | 0.01 | 0.02 |
| 340 | −0.023 | −0.078 | 0.038 | 0.146 | −0.921 | 0.015 | 0.02 | 0.02 | 0.02 |
| 300 | −0.015 | −0.079 | 0.036 | 0.163 | −0.924 | 0.014 | 0.02 | 0.02 | 0.02 |
| 260 | −0.009 | −0.079 | 0.036 | 0.177 | −0.928 | 0.015 | 0.02 | 0.02 | 0.02 |
| 225 | −0.004 | −0.080 | 0.035 | 0.191 | −0.929 | 0.015 | 0.02 | 0.02 | 0.02 |
| 195 | 0.005 | −0.080 | 0.037 | 0.201 | −0.930 | 0.015 | 0.02 | 0.02 | 0.02 |
| 170 | 0.008 | −0.081 | 0.039 | 0.205 | −0.931 | 0.015 | 0.02 | 0.02 | 0.02 |
| 145 | 0.017 | −0.081 | 0.041 | 0.195 | −0.931 | 0.015 | 0.02 | 0.02 | 0.02 |
| 125 | 0.025 | −0.082 | 0.042 | 0.193 | −0.931 | 0.015 | 0.02 | 0.02 | 0.02 |
| 105 | 0.027 | −0.083 | 0.045 | 0.202 | −0.931 | 0.015 | 0.02 | 0.02 | 0.02 |
| 90 | 0.030 | −0.083 | 0.048 | 0.158 | −0.931 | 0.016 | 0.02 | 0.02 | 0.02 |
| 75 | 0.032 | −0.085 | 0.052 | 0.141 | −0.931 | 0.017 | 0.02 | 0.02 | 0.02 |
| 62 | 0.033 | −0.086 | 0.055 | 0.126 | −0.931 | 0.017 | 0.02 | 0.02 | 0.02 |
| 50 | 0.034 | −0.087 | 0.057 | 0.104 | −0.931 | 0.018 | 0.02 | 0.02 | 0.02 |
| 40 | 0.034 | −0.089 | 0.061 | 0.072 | −0.931 | 0.020 | 0.02 | 0.02 | 0.02 |

The three sizes side by side, as 4×2×2 / 4×4×4 / 6×4×4 cells, with about 2667 / 336 / 184 kept sweeps at each temperature. A larger box whose energy stays above a smaller one's may have fallen out of equilibrium, and its entropy is then too high
| T (K) | Energy (meV/atom) | Heat capacity (k per shared site) | Strongest wave of K/Ca/Pb |
| --- | --- | --- | --- |
| 40000 | 65.99 / 66.06 / 66.14 | 0.01 / 0.01 / 0.01 | 0.16 / 0.05 / 0.03 |
| 16000 | 53.19 / 53.30 / 53.33 | 0.03 / 0.03 / 0.03 | 0.15 / 0.05 / 0.03 |
| 9000 | 41.63 / 41.90 / 41.83 | 0.06 / 0.06 / 0.06 | 0.15 / 0.05 / 0.03 |
| 6000 | 32.80 / 32.89 / 33.11 | 0.10 / 0.09 / 0.10 | 0.14 / 0.04 / 0.03 |
| 4000 | 23.96 / 23.94 / 24.01 | 0.15 / 0.15 / 0.14 | 0.13 / 0.04 / 0.03 |
| 3000 | 17.48 / 17.57 / 17.51 | 0.19 / 0.20 / 0.19 | 0.12 / 0.04 / 0.03 |
| 2400 | 12.52 / 12.66 / 12.75 | 0.24 / 0.24 / 0.24 | 0.11 / 0.04 / 0.02 |
| 2000 | 8.88 / 8.95 / 8.94 | 0.25 / 0.26 / 0.25 | 0.11 / 0.03 / 0.02 |
| 1880 | 7.72 / 7.74 / 7.80 | 0.26 / 0.26 / 0.25 | 0.10 / 0.03 / 0.02 |
| 1808 | 7.04 / 7.08 / 7.10 | 0.27 / 0.26 / 0.26 | 0.10 / 0.03 / 0.02 |
| 1736 | 6.32 / 6.36 / 6.38 | 0.26 / 0.27 / 0.26 | 0.10 / 0.03 / 0.02 |
| 1700 | 5.94 / 6.01 / 6.02 | 0.25 / 0.26 / 0.25 | 0.10 / 0.03 / 0.02 |
| 1663 | 5.54 / 5.66 / 5.68 | 0.26 / 0.27 / 0.26 | 0.10 / 0.03 / 0.02 |
| 1591 | 4.86 / 4.97 / 4.95 | 0.26 / 0.26 / 0.26 | 0.09 / 0.03 / 0.02 |
| 1519 | 4.19 / 4.23 / 4.28 | 0.26 / 0.26 / 0.26 | 0.09 / 0.03 / 0.02 |
| 1450 | 3.47 / 3.61 / 3.62 | 0.25 / 0.25 / 0.25 | 0.09 / 0.03 / 0.02 |
| 1374 | 2.72 / 2.84 / 2.86 | 0.25 / 0.26 / 0.26 | 0.09 / 0.03 / 0.02 |
| 1302 | 2.07 / 2.16 / 2.18 | 0.26 / 0.26 / 0.26 | 0.08 / 0.03 / 0.02 |
| 1229 | 1.42 / 1.46 / 1.45 | 0.25 / 0.25 / 0.26 | 0.08 / 0.03 / 0.02 |
| 1200 | 1.15 / 1.17 / 1.18 | 0.25 / 0.25 / 0.25 | 0.08 / 0.03 / 0.02 |
| 1157 | 0.71 / 0.79 / 0.77 | 0.26 / 0.25 / 0.26 | 0.08 / 0.03 / 0.02 |
| 1050 | −0.33 / −0.27 / −0.25 | 0.26 / 0.23 / 0.25 | 0.08 / 0.02 / 0.02 |
| 900 | −1.70 / −1.68 / −1.69 | 0.25 / 0.23 / 0.24 | 0.07 / 0.02 / 0.02 |
| 780 | −2.84 / −2.73 / −2.77 | 0.24 / 0.25 / 0.23 | 0.07 / 0.02 / 0.02 |
| 680 | −3.69 / −3.65 / −3.63 | 0.20 / 0.22 / 0.22 | 0.06 / 0.02 / 0.02 |
| 600 | −4.30 / −4.23 / −4.24 | 0.19 / 0.18 / 0.18 | 0.06 / 0.02 / 0.01 |
| 520 | −4.82 / −4.82 / −4.80 | 0.16 / 0.16 / 0.15 | 0.06 / 0.02 / 0.01 |
| 450 | −5.20 / −5.19 / −5.19 | 0.13 / 0.12 / 0.12 | 0.06 / 0.02 / 0.01 |
| 390 | −5.46 / −5.46 / −5.46 | 0.11 / 0.09 / 0.09 | 0.06 / 0.02 / 0.01 |
| 340 | −5.64 / −5.64 / −5.63 | 0.08 / 0.07 / 0.07 | 0.05 / 0.02 / 0.01 |
| 300 | −5.75 / −5.73 / −5.74 | 0.06 / 0.06 / 0.05 | 0.06 / 0.02 / 0.01 |
| 260 | −5.82 / −5.81 / −5.81 | 0.05 / 0.05 / 0.05 | 0.06 / 0.02 / 0.01 |
| 225 | −5.87 / −5.86 / −5.86 | 0.04 / 0.04 / 0.04 | 0.06 / 0.02 / 0.01 |
| 195 | −5.92 / −5.91 / −5.91 | 0.03 / 0.03 / 0.04 | 0.06 / 0.02 / 0.02 |
| 170 | −5.94 / −5.93 / −5.93 | 0.03 / 0.03 / 0.03 | 0.06 / 0.02 / 0.01 |
| 145 | −5.97 / −5.96 / −5.97 | 0.03 / 0.03 / 0.03 | 0.06 / 0.02 / 0.02 |
| 125 | −5.99 / −5.99 / −5.99 | 0.03 / 0.03 / 0.02 | 0.06 / 0.02 / 0.01 |
| 105 | −6.01 / −6.01 / −6.01 | 0.02 / 0.03 / 0.02 | 0.06 / 0.02 / 0.01 |
| 90 | −6.03 / −6.02 / −6.02 | 0.02 / 0.02 / 0.02 | 0.06 / 0.02 / 0.02 |
| 75 | −6.04 / −6.04 / −6.04 | 0.02 / 0.02 / 0.02 | 0.06 / 0.02 / 0.02 |
| 62 | −6.05 / −6.05 / −6.05 | 0.01 / 0.01 / 0.01 | 0.06 / 0.02 / 0.02 |
| 50 | −6.05 / −6.05 / −6.05 | 0.02 / 0.02 / 0.02 | 0.06 / 0.02 / 0.02 |
| 40 | −6.06 / −6.06 / −6.06 | 0.02 / 0.02 / 0.02 | 0.06 / 0.02 / 0.02 |
